# Phonons of SrTe in DFT: Na4SrTe2F2

Calculated with VASP (r²SCAN+rVV10) and phonopy.

## The displacements

| Run | Atom | Displacement (Å) | Energy above the undisplaced cell (meV) | Restoring force over displacement (eV/Å²) | Electronic steps |
| --- | --- | --- | --- | --- | --- |
| 1 | Sr 1 | −0.0190 −0.0000 −0.0063 | 0.76 | 3.817 | 10 |
| 2 | Te 14 | −0.0190 −0.0000 −0.0063 | 0.81 | 4.059 | 10 |
| 3 | Sr 1 | 0.0190 0.0000 0.0063 | 0.76 | 3.817 | 10 |
| 4 | Te 14 | 0.0190 0.0000 0.0063 | 0.81 | 4.058 | 10 |

## The run that the report quotes

```
DAV:   4    -0.635331773693E+03    0.11751E-02   -0.18479E-02  2392   0.398E-01    0.197E+00
DAV:   5    -0.635332111458E+03   -0.33777E-03   -0.14068E-03  2320   0.147E-01    0.716E-01
DAV:   6    -0.635332025829E+03    0.85630E-04   -0.38060E-04  2416   0.497E-02    0.156E-01
DAV:   7    -0.635332028030E+03   -0.22018E-05   -0.74172E-05  2352   0.190E-02    0.351E-02
DAV:   8    -0.635332029634E+03   -0.16036E-05   -0.27484E-06  1952   0.408E-03    0.162E-02
DAV:   9    -0.635332031085E+03   -0.14510E-05   -0.54928E-07  1368   0.241E-03    0.382E-03
DAV:  10    -0.635332031037E+03    0.47559E-07   -0.15572E-07  1312   0.887E-04
   1 F= -.63533203E+03 E0= -.63533203E+03  d E =-.735793E-22
```

```
  FREE ENERGIE OF THE ION-ELECTRON SYSTEM (eV)
  ---------------------------------------------------
  free  energy   TOTEN  =      -635.33203104 eV

  energy  without entropy=     -635.33203104  energy(sigma->0) =     -635.33203104
 POSITION                                       TOTAL-FORCE (eV/Angst)
 -----------------------------------------------------------------------------------
     -0.00000     -0.00000      0.00000         0.001282      0.000645      0.001112
     -3.33737     -6.67473      3.33737        -0.023339      0.000087     -0.000871
     -3.33737     -3.33737      6.67473        -0.000479     -0.001031     -0.001814
    -10.01210    -10.01210      0.00000        -0.003517      0.001030     -0.000903
    -10.01210     -6.67473      3.33737        -0.003000     -0.000134     -0.007494
     -6.67473    -10.01210      3.33737         0.000977     -0.001842      0.000359
     -6.67473     -6.67473      6.67473         0.000462      0.000783      0.000077
     -3.33737    -10.01210      6.67473         0.000413      0.000786      0.000063
     -3.33737     -3.33737      0.00000         0.000953     -0.001853      0.000328
    -10.01210    -10.01210      6.67473        -0.002894     -0.000083     -0.007625
    -10.01210     -3.33737     -0.00000        -0.003530      0.000898     -0.000890
     -6.67473     -6.67473      0.00000        -0.021190      0.000039     -0.000960
     -6.67473     -3.33737      3.33737         0.001287      0.000636      0.001067
    -10.03107     -6.67473     -0.00632         0.077088     -0.000179      0.025427
    -10.01210     -3.33737      3.33737         0.000484     -0.001291     -0.000682
     -3.33737     -6.67473      0.00000        -0.006353     -0.000091     -0.004376
     -6.67473     -6.67473      3.33737        -0.006356     -0.000090     -0.004271
     -6.67473     -3.33737      6.67473         0.000538     -0.001217     -0.000658
     -3.33737     -6.67473      6.67473        -0.001553      0.000281      0.002665
     -6.67473    -10.01210     -0.00000        -0.002720      0.003403      0.000055
    -10.01210     -6.67473      6.67473         0.000412      0.001134     -0.001774
     -3.33737    -10.01210      3.33737        -0.002515     -0.003444      0.000150
     -6.67473     -3.33737     -0.00000        -0.002557     -0.003379      0.000143
    -10.01210    -10.01210      3.33737         0.000391      0.001160     -0.001830
     -3.33737     -3.33737      3.33737        -0.002720      0.003481      0.000058
     -6.67473    -10.01210      6.67473        -0.001567      0.000269      0.002645
 -----------------------------------------------------------------------------------
    total drift:                                0.000007      0.000007      0.000007
```

## Frequencies at the wave vectors that the supercell holds, in THz

(−0.154, 0.308, 0.231): 1.57 1.94 2.80 3.49 3.67 3.91

(−0.231, 0.462, −0.154): 1.93 2.62 2.76 3.22 3.59 4.11

Further known sources of error: the phonons' missing dipole–dipole term.
